# HSE06 under pressure for S57: K12Mg4Zn3Sn5F36

Its self-consistent runs, the preliminary ones and those for corrections included. Energies and band edges depend on the cutoff and k-points, and different programs and functionals share no zero. A gap that is reported also takes in k-points off these meshes
| Program | Functional | Cutoff (eV) | Cell | Å³/atom | k-points | Energy (eV) | Band edges on its mesh (eV) | Pressure (GPa) | Largest force (eV/Å) |
| --- | --- | --- | --- | --- | --- | --- | --- | --- | --- |
| Our DFT code | r2scan+rvv10 | 500 | K12Mg4Zn3Sn5F36 | 14.507 | 31 | −95576.10618 | 4.9071 8.9355 | 0.086 | 0.0017 |
| Our DFT code | r2scan+rvv10 | 500 | K12Mg4Zn3Sn5F36 | 14.652 | 31 | −95576.08735 | 4.7836 8.8157 | −0.354 | 0.0006 |
| Our DFT code | r2scan+rvv10 | 500 | K12Mg4Zn3Sn5F36 | 14.652 | 31 | −95576.08977 | 4.7664 8.8218 | −0.342 | 0.0010 |
| Our DFT code | r2scan+rvv10 | 500 | K12Mg4Zn3Sn5F36 | 14.652 | 31 | −95576.08619 | 4.7695 8.8124 | −0.385 | 0.0014 |
| Our DFT code | r2scan+rvv10 | 500 | K12Mg4Zn3Sn5F36 | 14.507 | 31 | −95576.09093 | 4.9130 8.9278 | 0.051 | 0.0008 |
| Our DFT code | r2scan+rvv10 | 500 | K12Mg4Zn3Sn5F36 | 14.507 | 31 | −95576.09348 | 4.9249 8.9427 | 0.154 | 0.0008 |
| Our DFT code | r2scan+rvv10 | 500 | K12Mg4Zn3Sn5F36 | 14.507 | 31 | −95576.09269 | 4.8875 8.9445 | 0.095 | 0.0018 |
| Our DFT code | r2scan+rvv10 | 500 | K12Mg4Zn3Sn5F36 | 14.219 | 31 | −95576.04614 | 5.1806 9.1701 | 1.044 | 0.0013 |
| Our DFT code | r2scan+rvv10 | 500 | K12Mg4Zn3Sn5F36 | 14.800 | 31 | −95576.06809 | 4.6461 8.7021 | −0.768 | 0.0012 |
| Our DFT code | hse06 | 500 | K12Mg4Zn3Sn5F36 | 14.507 | 4 | −95418.22478 | 4.4334 9.2840 |  |  |
| Our DFT code | r2scan+rvv10 | 500 | K12Mg4Zn3Sn5F36 | 14.219 | 7 | −95576.04606 | 5.1807 9.2112 |  |  |
| Our DFT code | r2scan+rvv10 | 500 | K12Mg4Zn3Sn5F36 | 14.507 | 7 | −95576.10610 | 4.9053 8.9800 |  |  |
| Our DFT code | r2scan+rvv10 | 500 | K12Mg4Zn3Sn5F36 | 14.800 | 7 | −95576.06815 | 4.6464 8.7385 |  |  |
| Our DFT code | hse06 | 500 | K12Mg4Zn3Sn5F36 | 14.219 | 4 | −95417.89217 | 4.7402 9.5499 |  |  |
| Our DFT code | hse06 | 500 | K12Mg4Zn3Sn5F36 | 14.507 | 4 | −95418.23113 | 4.4666 9.3157 |  |  |
| Our DFT code | hse06 | 500 | K12Mg4Zn3Sn5F36 | 14.800 | 4 | −95418.46979 | 4.2160 9.0817 |  |  |
